# A shear to the peak of the stress for F1-1: Cs2KZn6H12Au3N6O30

Its self-consistent runs, the preliminary ones and those for corrections included. Energies and band edges depend on the cutoff and k-points, and different programs and functionals share no zero. A gap that is reported also takes in k-points off these meshes
| Program | Functional | Cutoff (eV) | Cell | Å³/atom | k-points | Energy (eV) | Band edges on its mesh (eV) | Pressure (GPa) | Largest force (eV/Å) |
| --- | --- | --- | --- | --- | --- | --- | --- | --- | --- |
| Our DFT code | r2scan+rvv10 | 500 | Cs2K1Zn6Au3N6H12O30 | 12.634 | 10 | −91862.33258 | 3.9035 6.3561 | −0.001 | 0.0062 |
| Our DFT code | r2scan+rvv10 | 500 | Cs2K1Zn6Au3N6H12O30 | 12.634 | 31 | −91862.33252 | 3.9031 6.3540 | −0.001 | 0.0062 |
| Our DFT code | r2scan+rvv10 | 500 | Cs2K1Zn6Au3N6H12O30 | 12.634 | 14 | −91862.33006 | 3.9046 6.3618 | 0.020 | 0.0016 |
| Our DFT code | r2scan+rvv10 | 500 | Cs2K1Zn6Au3N6H12O30 | 12.761 | 14 | −91862.32166 | 3.7773 6.2781 | −0.215 | 0.0011 |
| Our DFT code | r2scan+rvv10 | 500 | Cs2K1Zn6Au3N6H12O30 | 12.761 | 14 | −91862.32237 | 3.7853 6.2682 | −0.228 | 0.0018 |
| Our DFT code | r2scan+rvv10 | 500 | Cs2K1Zn6Au3N6H12O30 | 12.761 | 14 | −91862.32361 | 3.8061 6.2740 | −0.201 | 0.0010 |
| Our DFT code | r2scan+rvv10 | 500 | Cs2K1Zn6Au3N6H12O30 | 12.634 | 14 | −91862.32779 | 3.9078 6.3654 | 0.017 | 0.0009 |
| Our DFT code | r2scan+rvv10 | 500 | Cs2K1Zn6Au3N6H12O30 | 12.634 | 14 | −91862.32780 | 3.9011 6.3684 | 0.047 | 0.0020 |
| Our DFT code | r2scan+rvv10 | 500 | Cs2K1Zn6Au3N6H12O30 | 12.645 | 14 | −91862.33024 | 3.8974 6.3535 | 0.000 | 0.0012 |
| Our DFT code | r2scan+rvv10 | 500 | Cs2K1Zn6Au3N6H12O30 | 12.678 | 14 | −91862.29714 | 3.8772 6.3455 | −0.006 | 0.0011 |
| Our DFT code | r2scan+rvv10 | 500 | Cs2K1Zn6Au3N6H12O30 | 12.674 | 14 | −91862.29716 | 3.8804 6.3477 | −0.002 | 0.0008 |
| Our DFT code | r2scan+rvv10 | 500 | Cs2K1Zn6Au3N6H12O30 | 12.712 | 14 | −91862.20099 | 3.8593 6.3409 | −0.026 | 0.0007 |
| Our DFT code | r2scan+rvv10 | 500 | Cs2K1Zn6Au3N6H12O30 | 12.692 | 14 | −91862.20096 | 3.8801 6.3531 | −0.003 | 0.0013 |
| Our DFT code | r2scan+rvv10 | 500 | Cs2K1Zn6Au3N6H12O30 | 12.689 | 14 | −91862.20085 | 3.8837 6.3549 | −0.001 | 0.0017 |
| Our DFT code | r2scan+rvv10 | 500 | Cs2K1Zn6Au3N6H12O30 | 12.702 | 14 | −91862.05730 | 3.8905 6.3646 | −0.015 | 0.0014 |
| Our DFT code | r2scan+rvv10 | 500 | Cs2K1Zn6Au3N6H12O30 | 12.686 | 14 | −91862.05684 | 3.9074 6.3748 | 0.002 | 0.0015 |
| Our DFT code | r2scan+rvv10 | 500 | Cs2K1Zn6Au3N6H12O30 | 12.683 | 14 | −91861.87294 | 3.9330 6.4041 | 0.047 | 0.0021 |
| Our DFT code | r2scan+rvv10 | 500 | Cs2K1Zn6Au3N6H12O30 | 12.719 | 14 | −91861.87532 | 3.8994 6.3804 | −0.000 | 0.0016 |
| Our DFT code | r2scan+rvv10 | 500 | Cs2K1Zn6Au3N6H12O30 | 12.724 | 14 | −91861.87576 | 3.8941 6.3785 | −0.002 | 0.0011 |
| Our DFT code | r2scan+rvv10 | 500 | Cs2K1Zn6Au3N6H12O30 | 12.761 | 14 | −91861.72305 | 3.8591 6.3997 | −0.047 | 0.0014 |
| Our DFT code | r2scan+rvv10 | 500 | Cs2K1Zn6Au3N6H12O30 | 12.728 | 14 | −91861.73231 | 3.8785 6.4348 | 0.004 | 0.0005 |
| Our DFT code | r2scan+rvv10 | 500 | Cs2K1Zn6Au3N6H12O30 | 12.738 | 14 | −91861.73257 | 3.8719 6.4262 | −0.002 | 0.0021 |
| Our DFT code | r2scan+rvv10 | 500 | Cs2K1Zn6Au3N6H12O30 | 12.737 | 14 | −91861.73248 | 3.8736 6.4272 | −0.000 | 0.0019 |
| Our DFT code | r2scan+rvv10 | 500 | Cs2K1Zn6Au3N6H12O30 | 12.705 | 14 | −91861.97026 | 3.9023 6.3739 | −0.008 | 0.0014 |
| Our DFT code | r2scan+rvv10 | 500 | Cs2K1Zn6Au3N6H12O30 | 12.699 | 14 | −91861.96996 | 3.9081 6.3779 | 0.000 | 0.0007 |
| Our DFT code | r2scan+rvv10 | 500 | Cs2K1Zn6Au3N6H12O30 | 12.742 | 14 | −91861.79327 | 3.8737 6.4149 | −0.046 | 0.0010 |
| Our DFT code | r2scan+rvv10 | 500 | Cs2K1Zn6Au3N6H12O30 | 12.714 | 14 | −91861.80110 | 3.8846 6.4453 | −0.005 | 0.0022 |
| Our DFT code | r2scan+rvv10 | 500 | Cs2K1Zn6Au3N6H12O30 | 12.715 | 14 | −91861.80081 | 3.8871 6.4440 | 0.002 | 0.0020 |
| Our DFT code | r2scan+rvv10 | 500 | Cs2K1Zn6Au3N6H12O30 | 12.715 | 14 | −91861.80072 | 3.8870 6.4437 | −0.001 | 0.0012 |
| Our DFT code | r2scan+rvv10 | 500 | Cs2K1Zn6Au3N6H12O30 | 12.711 | 14 | −91861.92343 | 3.9020 6.3768 | −0.002 | 0.0015 |
| Our DFT code | r2scan+rvv10 | 500 | Cs2K1Zn6Au3N6H12O30 | 12.736 | 14 | −91861.82748 | 3.8851 6.3817 | 0.001 | 0.0018 |
| Our DFT code | r2scan+rvv10 | 500 | Cs2K1Zn6Au3N6H12O30 | 12.739 | 14 | −91861.82849 | 3.8808 6.3823 | −0.003 | 0.0014 |
